# A comparison of methods: VCo5F20 (part 1 of 2)

The nominal charges in VCo5F20 are V +5, Co +3 and F -1.

VASP's OUTCAR for polymorph S1, relaxed in r2SCAN+D3(BJ)
  FREE ENERGIE OF THE ION-ELECTRON SYSTEM (eV)
  ---------------------------------------------------
  free  energy   TOTEN  =      -421.59344193 eV
  energy  without entropy=     -421.56884179  energy(sigma->0) =     -421.58114186
 Edisp (eV)   -2.07929
  in kB     -12.73037   -12.46359   -12.56090    -0.04585    -0.09941    -0.11265
  external pressure =      -12.58 kB  Pullay stress =        0.00 kB
 VOLUME and BASIS-vectors are now :
 -----------------------------------------------------------------------------
  energy-cutoff  :      600.00
  volume of cell :      686.08
      direct lattice vectors                 reciprocal lattice vectors
     5.322110831  0.000014214  0.007083251     0.187920242 -0.000031623 -0.018685316
     0.001800341  9.607952246  0.001845971     0.000024376  0.104084005 -0.018523956
     1.334711216  2.387935277 13.419293569    -0.000099195 -0.000014301  0.074531982
  length of vectors
     5.322115545  9.607952592 13.695295864     0.188846920  0.105719524  0.074532049

VASP's OUTCAR for polymorph S1, relaxed in r2SCAN+D4
  FREE ENERGIE OF THE ION-ELECTRON SYSTEM (eV)
  ---------------------------------------------------
  free  energy   TOTEN  =      -421.59526755 eV
  energy  without entropy=     -421.57080649  energy(sigma->0) =     -421.58303702
  Edisp (eV):   -2.08574
  in kB     -11.40140   -11.53115   -11.85504    -0.04996     0.20887     0.09458
  external pressure =      -11.60 kB  Pullay stress =        0.00 kB
 VOLUME and BASIS-vectors are now :
 -----------------------------------------------------------------------------
  energy-cutoff  :      600.00
  volume of cell :      684.53
      direct lattice vectors                 reciprocal lattice vectors
     5.317921821  0.000096936  0.007214856     0.188068765 -0.000041281 -0.018709259
     0.001948006  9.603610537 -0.001608396     0.000023209  0.104124401 -0.018505521
     1.334041958  2.382066764 13.404768825    -0.000101222  0.000012516  0.074608166
  length of vectors
     5.317926716  9.603610869 13.679975777     0.188997086  0.105756067  0.074608236

VASP's OUTCAR for polymorph S1, relaxed in r2SCAN+rVV10
  FREE ENERGIE OF THE ION-ELECTRON SYSTEM (eV)
  ---------------------------------------------------
  free  energy   TOTEN  =      -403.21141734 eV
  energy  without entropy=     -403.18729198  energy(sigma->0) =     -403.19935466
  in kB     -13.42683   -13.54533   -13.38587     0.04583     0.06830    -0.01540
  external pressure =      -13.45 kB  Pullay stress =        0.00 kB
 VOLUME and BASIS-vectors are now :
 -----------------------------------------------------------------------------
  energy-cutoff  :      600.00
  volume of cell :      674.57
      direct lattice vectors                 reciprocal lattice vectors
     5.303399115 -0.000145054  0.006857312     0.188582029 -0.000043405 -0.018341257
     0.002032355  9.556563446 -0.001719680     0.000027005  0.104636760 -0.018672126
     1.295154623  2.374968501 13.310963035    -0.000097147  0.000013541  0.075133081
  length of vectors
     5.303403550  9.556563817 13.583064375     0.189471859  0.106289701  0.075133145

VASP's OUTCAR for polymorph S3, relaxed in r2SCAN+D3(BJ)
  FREE ENERGIE OF THE ION-ELECTRON SYSTEM (eV)
  ---------------------------------------------------
  free  energy   TOTEN  =      -421.55652898 eV
  energy  without entropy=     -421.53234690  energy(sigma->0) =     -421.54443794
 Edisp (eV)   -2.06019
  in kB     -12.23096   -12.36796   -12.61348     0.05136    -0.00325     0.18424
  external pressure =      -12.40 kB  Pullay stress =        0.00 kB
 VOLUME and BASIS-vectors are now :
 -----------------------------------------------------------------------------
  energy-cutoff  :      600.00
  volume of cell :      694.80
      direct lattice vectors                 reciprocal lattice vectors
     5.316893686 -0.000384997  0.015324390     0.188083720 -0.000006695 -0.001379719
     0.000352603  9.615972695  0.001408070     0.000062518  0.103996431 -0.019078239
     0.099782339  2.493085050 13.590257637    -0.000212090 -0.000010767  0.073585655
  length of vectors
     5.316915784  9.615972805 13.817399618     0.188088780  0.105731929  0.073585961

VASP's OUTCAR for polymorph S3, relaxed in r2SCAN+D4
  FREE ENERGIE OF THE ION-ELECTRON SYSTEM (eV)
  ---------------------------------------------------
  free  energy   TOTEN  =      -421.55964672 eV
  energy  without entropy=     -421.53531485  energy(sigma->0) =     -421.54748079
  Edisp (eV):   -2.06393
  in kB     -12.03246   -12.04667   -12.72753     0.06367     0.05213     0.14133
  external pressure =      -12.27 kB  Pullay stress =        0.00 kB
 VOLUME and BASIS-vectors are now :
 -----------------------------------------------------------------------------
  energy-cutoff  :      600.00
  volume of cell :      694.67
      direct lattice vectors                 reciprocal lattice vectors
     5.318800877 -0.000101713  0.016193606     0.188016601 -0.000016575 -0.001411775
     0.000864358  9.621786653  0.002144847     0.000060164  0.103935056 -0.019108086
     0.102150777  2.495633842 13.574880799    -0.000224296 -0.000016402  0.073670175
  length of vectors
     5.318825530  9.621786930 13.802753774     0.188021902  0.105676953  0.073670518

VASP's OUTCAR for polymorph S2, relaxed in r2SCAN+D3(BJ)
  FREE ENERGIE OF THE ION-ELECTRON SYSTEM (eV)
  ---------------------------------------------------
  free  energy   TOTEN  =      -421.60735931 eV
  energy  without entropy=     -421.60735931  energy(sigma->0) =     -421.60735931
 Edisp (eV)   -2.08118
  in kB     -12.59269   -12.37613   -12.28712     0.07877    -0.15605    -0.08225
  external pressure =      -12.42 kB  Pullay stress =        0.00 kB
 VOLUME and BASIS-vectors are now :
 -----------------------------------------------------------------------------
  energy-cutoff  :      600.00
  volume of cell :      685.58
      direct lattice vectors                 reciprocal lattice vectors
     5.316520535  0.000410778  0.005182475     0.188113314 -0.000074987 -0.020890772
     0.003114950  9.606227305 -0.006432659     0.000010358  0.104086496 -0.018876330
     1.491717323  2.434252671 13.423599001    -0.000072620  0.000049908  0.074494690
  length of vectors
     5.316523076  9.606229964 13.723841182     0.189269778  0.105784284  0.074494742

VASP's OUTCAR for polymorph S2, relaxed in r2SCAN+D4
  FREE ENERGIE OF THE ION-ELECTRON SYSTEM (eV)
  ---------------------------------------------------
  free  energy   TOTEN  =      -421.62232359 eV
  energy  without entropy=     -421.62232359  energy(sigma->0) =     -421.62232359
  Edisp (eV):   -2.07761
  in kB     -12.53070   -12.73755   -12.83339     0.16397    -0.03765     0.19246
  external pressure =      -12.70 kB  Pullay stress =        0.00 kB
 VOLUME and BASIS-vectors are now :
 -----------------------------------------------------------------------------
  energy-cutoff  :      600.00
  volume of cell :      688.01
      direct lattice vectors                 reciprocal lattice vectors
     5.320045066  0.001818600  0.006887716     0.187995463 -0.000187586 -0.020905614
     0.005654012  9.613083695 -0.035413838    -0.000011556  0.103956664 -0.018522628
     1.497632183  2.395941566 13.446082608    -0.000096331  0.000273894  0.074333028
  length of vectors
     5.320049835  9.613150588 13.739744381     0.189154365  0.105593919  0.074333595

VASP's OUTCAR for polymorph S2, relaxed in r2SCAN+rVV10
  FREE ENERGIE OF THE ION-ELECTRON SYSTEM (eV)
  ---------------------------------------------------
  free  energy   TOTEN  =      -403.22521559 eV
  energy  without entropy=     -403.22521559  energy(sigma->0) =     -403.22521559
  in kB     -13.31332   -13.21820   -13.13380    -0.03527     0.06858    -0.00746
  external pressure =      -13.22 kB  Pullay stress =        0.00 kB
 VOLUME and BASIS-vectors are now :
 -----------------------------------------------------------------------------
  energy-cutoff  :      600.00
  volume of cell :      673.97
      direct lattice vectors                 reciprocal lattice vectors
     5.297365000 -0.000000000 -0.000000000     0.188773098 -0.000046778 -0.020861618
     0.002366000  9.548078000 -0.000000000     0.000000000  0.104733120 -0.019086460
     1.473166000  2.428330000 13.324974000     0.000000000  0.000000000  0.075047051
  length of vectors
     5.297365000  9.548078293 13.624314176     0.189922331  0.106458064  0.075047051

VASP's OUTCAR for polymorph S4, relaxed in r2SCAN+D3(BJ)
  FREE ENERGIE OF THE ION-ELECTRON SYSTEM (eV)
  ---------------------------------------------------
  free  energy   TOTEN  =      -421.49542850 eV
  energy  without entropy=     -421.49542850  energy(sigma->0) =     -421.49542850
 Edisp (eV)   -2.05504
  in kB     -11.66393   -11.59704   -11.85246    -0.03347     0.14421    -0.16902
  external pressure =      -11.70 kB  Pullay stress =        0.00 kB
 VOLUME and BASIS-vectors are now :
 -----------------------------------------------------------------------------
  energy-cutoff  :      600.00
  volume of cell :      693.55
      direct lattice vectors                 reciprocal lattice vectors
     5.279049844 -0.003503120 -0.009273223     0.189465564  0.000868929  0.021040276
    -0.044994090  9.767797643  0.001773055     0.000106073  0.102373771  0.021711754
    -1.480802389 -2.851458701 13.452236901     0.000130593 -0.000012894  0.074348722
  length of vectors
     5.279059151  9.767901433 13.830627971     0.190632233  0.104650850  0.074348837

VASP's OUTCAR for polymorph S4, relaxed in r2SCAN+D4
  FREE ENERGIE OF THE ION-ELECTRON SYSTEM (eV)
  ---------------------------------------------------
  free  energy   TOTEN  =      -421.50090042 eV
  energy  without entropy=     -421.50090042  energy(sigma->0) =     -421.50090042
  Edisp (eV):   -2.05593
  in kB     -11.77969   -11.66982   -11.82107    -0.02973     0.10270    -0.11797
  external pressure =      -11.76 kB  Pullay stress =        0.00 kB
 VOLUME and BASIS-vectors are now :
 -----------------------------------------------------------------------------
  energy-cutoff  :      600.00
  volume of cell :      695.25
      direct lattice vectors                 reciprocal lattice vectors
     5.281702305 -0.003933742 -0.008988465     0.189369285  0.000884395  0.020994912
    -0.045809556  9.770507230  0.001616217     0.000113116  0.102345776  0.021677220
    -1.480579658 -2.852343274 13.474641613     0.000126308 -0.000011686  0.074224881
  length of vectors
     5.281711418  9.770614754 13.852578998     0.190531611  0.104616311  0.074224990

VASP's OUTCAR for polymorph S5, relaxed in r2SCAN+D3(BJ)
  FREE ENERGIE OF THE ION-ELECTRON SYSTEM (eV)
  ---------------------------------------------------
  free  energy   TOTEN  =      -421.41657089 eV
  energy  without entropy=     -421.39299244  energy(sigma->0) =     -421.40478167
 Edisp (eV)   -2.05325
  in kB     -12.05418   -12.54738   -12.68805    -0.01301    -0.18390     0.01308
  external pressure =      -12.43 kB  Pullay stress =        0.00 kB
 VOLUME and BASIS-vectors are now :
 -----------------------------------------------------------------------------
  energy-cutoff  :      600.00
  volume of cell :      694.21
      direct lattice vectors                 reciprocal lattice vectors
     5.317303226  0.000586099 -0.003333314     0.188083474 -0.000013717  0.029056973
     0.000348863  9.670031726  0.002306905     0.000000723  0.103407664  0.019335938
    -2.086096957 -2.524680558 13.501947838     0.000046433 -0.000017671  0.074067258
  length of vectors
     5.317304303  9.670032007 13.893466372     0.190314742  0.105199922  0.074067274

VASP's OUTCAR for polymorph S5, relaxed in r2SCAN+D4
  FREE ENERGIE OF THE ION-ELECTRON SYSTEM (eV)
  ---------------------------------------------------
  free  energy   TOTEN  =      -421.42055553 eV
  energy  without entropy=     -421.39693246  energy(sigma->0) =     -421.40874400
  Edisp (eV):   -2.05414
  in kB     -12.61781   -13.02304   -13.02260    -0.02251     0.21385    -0.03042
  external pressure =      -12.89 kB  Pullay stress =        0.00 kB
 VOLUME and BASIS-vectors are now :
 -----------------------------------------------------------------------------
  energy-cutoff  :      600.00
  volume of cell :      695.41
      direct lattice vectors                 reciprocal lattice vectors
     5.319266320  0.000000000  0.000000000     0.187995851 -0.000027871 -0.029175354
     0.001434313  9.674744117  0.000000000     0.000000000  0.103361907 -0.019300052
     2.097474709  2.523186583 13.512988460     0.000000000 -0.000000000  0.074002875
  length of vectors
     5.319266320  9.674744223 13.905636548     0.190246267  0.105148351  0.074002875

VASP's OUTCAR for polymorph S5, relaxed in r2SCAN+rVV10
  FREE ENERGIE OF THE ION-ELECTRON SYSTEM (eV)
  ---------------------------------------------------
  free  energy   TOTEN  =      -403.00140054 eV
  energy  without entropy=     -402.97782354  energy(sigma->0) =     -402.98961204
  in kB     -12.49932   -12.31369   -12.48425    -0.04083     0.11790     0.18637
  external pressure =      -12.43 kB  Pullay stress =        0.00 kB
 VOLUME and BASIS-vectors are now :
 -----------------------------------------------------------------------------
  energy-cutoff  :      600.00
  volume of cell :      679.84
      direct lattice vectors                 reciprocal lattice vectors
     5.289832925 -0.000693537  0.007402230     0.189082372  0.000011871 -0.028930464
     0.000538381  9.603006747  0.007459066     0.000040873  0.104149157 -0.019450603
     2.048251611  2.499481213 13.387892491    -0.000104567 -0.000058033  0.074721188
  length of vectors
     5.289838150  9.603009659 13.772378384     0.191282815  0.105949868  0.074721284

VASP's OUTCAR for polymorph S6, relaxed in r2SCAN+D3(BJ)
  FREE ENERGIE OF THE ION-ELECTRON SYSTEM (eV)
  ---------------------------------------------------
  free  energy   TOTEN  =      -421.39646168 eV
  energy  without entropy=     -421.37706586  energy(sigma->0) =     -421.38676377
 Edisp (eV)   -2.05797
  in kB     -12.15072   -12.28329   -11.79036     0.01202    -0.07653    -0.05550
  external pressure =      -12.07 kB  Pullay stress =        0.00 kB
 VOLUME and BASIS-vectors are now :
 -----------------------------------------------------------------------------
  energy-cutoff  :      600.00
  volume of cell :      692.29
      direct lattice vectors                 reciprocal lattice vectors
     5.312819086  0.000000000  0.000000000     0.188223989 -0.000056584 -0.028398451
     0.002904409  9.661319679  0.000000000     0.000000000  0.103505529 -0.017913012
     2.035602647  2.334149493 13.487255999    -0.000000000 -0.000000000  0.074144066
  length of vectors
     5.312819086  9.661320116 13.838280470     0.190354262  0.105044136  0.074144066

VASP's OUTCAR for polymorph S6, relaxed in r2SCAN+D4
  FREE ENERGIE OF THE ION-ELECTRON SYSTEM (eV)
  ---------------------------------------------------
  free  energy   TOTEN  =      -421.39975919 eV
  energy  without entropy=     -421.38013923  energy(sigma->0) =     -421.38994921
  Edisp (eV):   -2.05703
  in kB     -12.14284   -12.14971   -11.54470    -0.02094    -0.05944    -0.03929
  external pressure =      -11.95 kB  Pullay stress =        0.00 kB
 VOLUME and BASIS-vectors are now :
 -----------------------------------------------------------------------------
  energy-cutoff  :      600.00
  volume of cell :      694.11
      direct lattice vectors                 reciprocal lattice vectors
     5.315538131  0.000000000 -0.000000000     0.188127707 -0.000063173 -0.028337103
     0.003246576  9.668249687 -0.000000000    -0.000000000  0.103431338 -0.017904501
     2.035168382  2.337976691 13.506103982     0.000000000  0.000000000  0.074040597
  length of vectors
     5.315538131  9.668250232 13.857232412     0.190249913  0.104969580  0.074040597

VASP's OUTCAR for polymorph S6, relaxed in r2SCAN+rVV10
  FREE ENERGIE OF THE ION-ELECTRON SYSTEM (eV)
  ---------------------------------------------------
  free  energy   TOTEN  =      -402.98387692 eV
  energy  without entropy=     -402.96558952  energy(sigma->0) =     -402.97473322
  in kB     -12.53296   -12.50106   -12.48709     0.01941    -0.09334    -0.22791
  external pressure =      -12.51 kB  Pullay stress =        0.00 kB
 VOLUME and BASIS-vectors are now :
 -----------------------------------------------------------------------------
  energy-cutoff  :      600.00
  volume of cell :      680.31
      direct lattice vectors                 reciprocal lattice vectors
     5.289713731  0.000608064 -0.017019061     0.189136216  0.000032691  0.027995578
    -0.001434858  9.596451610 -0.001512070     0.000045915  0.104208026  0.017994211
    -1.984315240 -2.314467523 13.408601002     0.000240069  0.000011793  0.074616559
  length of vectors
     5.289741144  9.596451836 13.750812620     0.191196919  0.105750207  0.074616946

VASP's OUTCAR for polymorph S8, relaxed in r2SCAN+D3(BJ)
  FREE ENERGIE OF THE ION-ELECTRON SYSTEM (eV)
  ---------------------------------------------------
  free  energy   TOTEN  =      -421.29063089 eV
  energy  without entropy=     -421.26941124  energy(sigma->0) =     -421.28002107
 Edisp (eV)   -2.02385
  in kB     -11.97773   -12.25271   -11.82940    -0.18953    -0.10556     0.04162
  external pressure =      -12.02 kB  Pullay stress =        0.00 kB
 VOLUME and BASIS-vectors are now :
 -----------------------------------------------------------------------------
  energy-cutoff  :      600.00
  volume of cell :      704.92
      direct lattice vectors                 reciprocal lattice vectors
     5.283164669  0.000000000  0.000000000     0.189280490 -0.000915990 -0.019500949
     0.047463364  9.807841788 -0.000000000     0.000000000  0.101959230 -0.019412442
     1.414135513  2.590168831 13.604245150     0.000000000  0.000000000  0.073506467
  length of vectors
     5.283164669  9.807956633 13.920640788     0.190284603  0.103790787  0.073506467

VASP's OUTCAR for polymorph S8, relaxed in r2SCAN+D4
  FREE ENERGIE OF THE ION-ELECTRON SYSTEM (eV)
  ---------------------------------------------------
  free  energy   TOTEN  =      -421.29753722 eV
  energy  without entropy=     -421.27645760  energy(sigma->0) =     -421.28699741
  Edisp (eV):   -2.02672
  in kB     -12.24271   -12.62897   -12.41467    -0.14056    -0.11214     0.01913
  external pressure =      -12.43 kB  Pullay stress =        0.00 kB
 VOLUME and BASIS-vectors are now :
 -----------------------------------------------------------------------------
  energy-cutoff  :      600.00
  volume of cell :      706.59
      direct lattice vectors                 reciprocal lattice vectors
     5.286157068  0.002934902 -0.000040601     0.189173656 -0.000833676 -0.019433682
     0.043246324  9.811038934  0.000094578    -0.000056739  0.101926442 -0.019400985
     1.411053330  2.594087195 13.624360650     0.000000564 -0.000000710  0.073398016
  length of vectors
     5.286157883  9.811134248 13.940716014     0.190171068  0.103756450  0.073398016

VASP's OUTCAR for polymorph S8, relaxed in r2SCAN+rVV10
  FREE ENERGIE OF THE ION-ELECTRON SYSTEM (eV)
  ---------------------------------------------------
  free  energy   TOTEN  =      -402.85224644 eV
  energy  without entropy=     -402.83237853  energy(sigma->0) =     -402.84231248
  in kB     -12.93868   -12.76750   -12.68217    -0.09244    -0.18022     0.15342
  external pressure =      -12.80 kB  Pullay stress =        0.00 kB
 VOLUME and BASIS-vectors are now :
 -----------------------------------------------------------------------------
  energy-cutoff  :      600.00
  volume of cell :      692.91
      direct lattice vectors                 reciprocal lattice vectors
     5.256555109 -0.000223285  0.010371829     0.190276543 -0.000734017 -0.019215575
     0.037996246  9.752671694  0.003703609     0.000042865  0.102543250 -0.019517081
     1.375262493  2.572662524 13.519856267    -0.000145983 -0.000027527  0.073985371
  length of vectors
     5.256565346  9.752746414 13.830996091     0.191245758  0.104384082  0.073985520

VASP's OUTCAR for polymorph S10, relaxed in r2SCAN+D3(BJ)
  FREE ENERGIE OF THE ION-ELECTRON SYSTEM (eV)
  ---------------------------------------------------
  free  energy   TOTEN  =      -421.28345915 eV
  energy  without entropy=     -421.28345915  energy(sigma->0) =     -421.28345915
 Edisp (eV)   -2.06586
  in kB     -12.34455   -12.09856   -12.16353    -0.02224    -0.01398    -0.02414
  external pressure =      -12.20 kB  Pullay stress =        0.00 kB
 VOLUME and BASIS-vectors are now :
 -----------------------------------------------------------------------------
  energy-cutoff  :      600.00
  volume of cell :      691.95
      direct lattice vectors                 reciprocal lattice vectors
     5.272904453 -0.000372957  0.013651425     0.189728645 -0.000089468 -0.030842864
     0.003826285  9.641395815 -0.004430087     0.000056097  0.103710746 -0.018834284
     2.214540694  2.471429216 13.615489560    -0.000190211  0.000033834  0.073470558
  length of vectors
     5.272922138  9.641397592 14.014053975     0.192219273  0.105407078  0.073470812

VASP's OUTCAR for polymorph S10, relaxed in r2SCAN+D4
  FREE ENERGIE OF THE ION-ELECTRON SYSTEM (eV)
  ---------------------------------------------------
  free  energy   TOTEN  =      -421.28931827 eV
  energy  without entropy=     -421.28931827  energy(sigma->0) =     -421.28931827
  Edisp (eV):   -2.06829
  in kB     -12.41970   -12.16839   -12.22611    -0.02957    -0.01296    -0.02482
  external pressure =      -12.27 kB  Pullay stress =        0.00 kB
 VOLUME and BASIS-vectors are now :
 -----------------------------------------------------------------------------
  energy-cutoff  :      600.00
  volume of cell :      693.38
      direct lattice vectors                 reciprocal lattice vectors
     5.274807229 -0.000457683  0.014242442     0.189663600 -0.000090589 -0.030821430
     0.003673131  9.644464531 -0.005743628     0.000059742  0.103675205 -0.018794354
     2.216806342  2.470334292 13.634139900    -0.000198100  0.000043770  0.073369573
  length of vectors
     5.274826477  9.644466940 14.032339529     0.192151633  0.105364982  0.073369854

VASP's OUTCAR for polymorph S10, relaxed in r2SCAN+rVV10
  FREE ENERGIE OF THE ION-ELECTRON SYSTEM (eV)
  ---------------------------------------------------
  free  energy   TOTEN  =      -402.87841783 eV
  energy  without entropy=     -402.87841783  energy(sigma->0) =     -402.87841783
  in kB     -12.29646   -12.15592   -12.40976     0.02594    -0.06555     0.09601
  external pressure =      -12.29 kB  Pullay stress =        0.00 kB
 VOLUME and BASIS-vectors are now :
 -----------------------------------------------------------------------------
  energy-cutoff  :      600.00
  volume of cell :      678.18
      direct lattice vectors                 reciprocal lattice vectors
     5.246931859  0.000484226 -0.012837505     0.190511475 -0.000075821 -0.031104915
     0.003597984  9.585287887 -0.001328164    -0.000056294  0.104323927 -0.019073263
     2.201661323  2.465468265 13.478731710     0.000181443  0.000010208  0.074159452
  length of vectors
     5.246947585  9.585288654 13.878114240     0.193034048  0.106053167  0.074159675

VASP's OUTCAR for polymorph S50, relaxed in r2SCAN+D3(BJ)
  FREE ENERGIE OF THE ION-ELECTRON SYSTEM (eV)
  ---------------------------------------------------
  free  energy   TOTEN  =      -210.37728327 eV
  energy  without entropy=     -210.37728327  energy(sigma->0) =     -210.37728327
 Edisp (eV)   -1.03321
  in kB     -11.18541   -11.43318   -11.74994     0.16030     0.25757     0.44590
  external pressure =      -11.46 kB  Pullay stress =        0.00 kB
 VOLUME and BASIS-vectors are now :
 -----------------------------------------------------------------------------
  energy-cutoff  :      600.00
  volume of cell :      342.11
      direct lattice vectors                 reciprocal lattice vectors
     4.977618689 -0.001739074 -0.002740089     0.200920562  0.002675105  0.036966852
    -0.066128713  5.192597697 -0.016342394     0.000080395  0.192657667  0.023768825
    -2.414709437 -1.632760983 13.242474051     0.000041673  0.000238310  0.075551572
  length of vectors
     4.977619747  5.193044475 13.559492950     0.204310491  0.194118366  0.075551959

VASP's OUTCAR for polymorph S50, relaxed in r2SCAN+D4
  FREE ENERGIE OF THE ION-ELECTRON SYSTEM (eV)
  ---------------------------------------------------
  free  energy   TOTEN  =      -210.37888201 eV
  energy  without entropy=     -210.37888201  energy(sigma->0) =     -210.37888201
  Edisp (eV):   -1.03312
  in kB     -11.34149   -11.63257   -12.10253     0.14815     0.31806     0.44442
  external pressure =      -11.69 kB  Pullay stress =        0.00 kB
 VOLUME and BASIS-vectors are now :
 -----------------------------------------------------------------------------
  energy-cutoff  :      600.00
  volume of cell :      342.72
      direct lattice vectors                 reciprocal lattice vectors
     4.980022534 -0.001801205 -0.002988870     0.200825448  0.002681352  0.036946714
    -0.066224712  5.195181536 -0.017065156     0.000083918  0.192565224  0.023775737
    -2.416512803 -1.635366540 13.253743148     0.000045396  0.000248546  0.075489328
  length of vectors
     4.980023756  5.195631639 13.571133530     0.204213393  0.194027467  0.075489751

VASP's OUTCAR for polymorph S9, relaxed in r2SCAN+D3(BJ)
  FREE ENERGIE OF THE ION-ELECTRON SYSTEM (eV)
  ---------------------------------------------------
  free  energy   TOTEN  =      -210.88265048 eV
  energy  without entropy=     -210.88265048  energy(sigma->0) =     -210.88265048
 Edisp (eV)   -1.16641
  in kB     -13.92835   -13.87512   -14.41076    -0.04512     0.02927    -0.08767
  external pressure =      -14.07 kB  Pullay stress =        0.00 kB
 VOLUME and BASIS-vectors are now :
 -----------------------------------------------------------------------------
  energy-cutoff  :      600.00
  volume of cell :      309.19
      direct lattice vectors                 reciprocal lattice vectors
     4.874576168 -0.000228073  0.004082966     0.205146370 -0.001911907 -0.000499757
     0.049590017  5.317395458  0.013700651     0.000035807  0.188144728 -0.032239298
     0.048130377  2.044917975 11.933952803    -0.000070228 -0.000215343  0.083831716
  length of vectors
     4.874577883  5.317644341 12.107982308     0.205155887  0.190886910  0.083832022

VASP's OUTCAR for polymorph S9, relaxed in r2SCAN+D4
  FREE ENERGIE OF THE ION-ELECTRON SYSTEM (eV)
  ---------------------------------------------------
  free  energy   TOTEN  =      -210.85110953 eV
  energy  without entropy=     -210.85110953  energy(sigma->0) =     -210.85110953
  Edisp (eV):   -1.13236
  in kB     -14.74372   -14.10732   -13.97242    -0.02167     0.30716    -0.22309
  external pressure =      -14.27 kB  Pullay stress =        0.00 kB
 VOLUME and BASIS-vectors are now :
 -----------------------------------------------------------------------------
  energy-cutoff  :      600.00
  volume of cell :      307.78
      direct lattice vectors                 reciprocal lattice vectors
     4.871271754 -0.000467860  0.005590233     0.205285667 -0.001900926 -0.000565046
     0.049294008  5.318919069  0.015009485     0.000055271  0.188099099 -0.032420191
     0.051679993  2.048377942 11.884596926    -0.000096631 -0.000236663  0.084183736
  length of vectors
     4.871274984  5.319168662 12.059940593     0.205295245  0.190872583  0.084184124
